# Phonons of GeO2 in DFT: Si3SnGeO9

Calculated with VASP (r²SCAN+rVV10) and phonopy.

## The displacements

| Run | Atom | Displacement (Å) | Energy above the undisplaced cell (meV) | Restoring force over displacement (eV/Å²) | Electronic steps |
| --- | --- | --- | --- | --- | --- |
| 1 | O 1 | 0.0167 0.0000 0.0109 | 4.79 | 19.499 | 17 |
| 2 | Ge 65 | 0.0167 0.0000 0.0109 | 6.31 | 27.165 | 14 |
| 3 | O 1 | −0.0167 0.0000 −0.0109 | 4.71 | 18.932 | 18 |
| 4 | Ge 65 | −0.0167 0.0000 −0.0109 | 6.28 | 27.165 | 14 |

## The run that the report quotes

```
DAV:   8    -0.980812502659E+03   -0.25204E-03   -0.26884E-03 15016   0.192E-01    0.518E-01
DAV:   9    -0.980812609659E+03   -0.10700E-03   -0.57287E-04 12392   0.170E-01    0.466E-01
DAV:  10    -0.980812580511E+03    0.29148E-04   -0.12089E-04 10888   0.345E-01    0.287E-01
DAV:  11    -0.980812556328E+03    0.24183E-04   -0.16217E-04 11424   0.233E-01    0.152E-01
DAV:  12    -0.980812533604E+03    0.22724E-04   -0.14831E-04 12112   0.109E-01    0.127E-01
DAV:  13    -0.980812523647E+03    0.99571E-05   -0.26986E-05  7552   0.350E-02    0.117E-01
DAV:  14    -0.980812522263E+03    0.13839E-05   -0.55782E-06  5384   0.159E-02
   1 F= -.98081252E+03 E0= -.98081252E+03  d E =-.610299E-19
```

```
  FREE ENERGIE OF THE ION-ELECTRON SYSTEM (eV)
  ---------------------------------------------------
  free  energy   TOTEN  =      -980.81252226 eV

  energy  without entropy=     -980.81252226  energy(sigma->0) =     -980.81252226
 POSITION                                       TOTAL-FORCE (eV/Angst)
 -----------------------------------------------------------------------------------
     -7.45879      3.05652      7.18900        -0.055260      0.032373     -0.030619
      1.34575      3.05652      4.31340         0.004596     -0.013226      0.017215
      1.34575      3.05652      7.18900        -0.000201     -0.000661      0.005036
      1.34575      3.05652     10.06459        -0.015907      0.007153     -0.003168
     -3.05652      3.05652      7.18900         0.004702     -0.002071      0.002976
     -3.05652      3.05652     10.06459         0.014838     -0.000453      0.013121
      5.74803      3.05652      7.18900         0.011522      0.006552     -0.011988
     -3.05652      3.05652      4.31340        -0.002230      0.000032     -0.001727
      1.34575      7.45879     12.94019        -0.005261      0.012257     -0.011776
     -7.45879      7.45879     10.06459        -0.001065      0.014778      0.010158
      1.34575      7.45879      7.18900         0.000550     -0.001161      0.002868
      1.34575      7.45879     10.06459        -0.000595     -0.002332      0.001255
     -3.05652      7.45879      7.18900         0.000965      0.001209      0.000682
     -3.05652      7.45879     10.06459         0.005632     -0.004818      0.003302
     -3.05652      7.45879     12.94019         0.020142     -0.019833      0.000711
      5.74803      7.45879     10.06459        -0.001371      0.002202     -0.003167
     -5.74803      1.34575      7.18900         0.020321     -0.020015      0.000659
      3.05652      1.34575      4.31340         0.005800     -0.005060      0.003132
      3.05652      1.34575      7.18900         0.001140      0.001038      0.000439
      3.05652      1.34575     10.06459        -0.001136      0.001850     -0.003198
     -1.34575      1.34575      7.18900         0.000739     -0.001409      0.002840
     -1.34575      1.34575     10.06459        -0.000921      0.014381      0.009939
      7.45879      1.34575      7.18900        -0.005135      0.012030     -0.012088
     -1.34575      1.34575      4.31340        -0.000487     -0.002639      0.001207
      3.05652      5.74803     12.94019         0.011576      0.006068     -0.011887
     -5.74803      5.74803     10.06459         0.015071     -0.000612      0.013070
      3.05652      5.74803      7.18900         0.004924     -0.002412      0.002735
      3.05652      5.74803     10.06459        -0.001993     -0.000181     -0.001894
     -1.34575      5.74803      7.18900        -0.000028     -0.000992      0.005037
     -1.34575      5.74803     10.06459         0.004643     -0.013479      0.017293
     -1.34575      5.74803     12.94019        -0.060265      0.038320     -0.030826
      7.45879      5.74803     10.06459        -0.015744      0.007026     -0.003423
     -7.94916      0.85538      5.75120        -0.010777     -0.007377     -0.007745
      0.85538      0.85538      2.87560        -0.009569     -0.013443      0.004952
      0.85538      0.85538      5.75120        -0.005133     -0.004159      0.001940
      0.85538      0.85538      8.62679        -0.004141      0.000752      0.000860
     -3.54689      0.85538      5.75120         0.003341     -0.002208     -0.000402
     -3.54689      0.85538      8.62679         0.006050      0.000428      0.001949
      5.25766      0.85538      5.75120         0.005676      0.005322      0.000945
     -3.54689      0.85538      2.87560         0.003943      0.003484     -0.001940
      0.85538      5.25766     11.50239        -0.046084     -0.020063     -0.035113
     -7.94916      5.25766      8.62679        -0.071289     -0.044659     -0.081079
      0.85538      5.25766      5.75120        -0.002204     -0.000495      0.017123
      0.85538      5.25766      8.62679        -0.004162     -0.002333      0.001961
     -3.54689      5.25766      5.75120         0.004334      0.002255     -0.002276
     -3.54689      5.25766      8.62679         0.009363      0.003360      0.005056
     -3.54689      5.25766     11.50239         0.016969      0.002976      0.007673
      5.25766      5.25766      8.62679         0.010767      0.004103     -0.010448
     -5.25766      3.54689      5.75120         0.010490      0.003780     -0.010336
     -5.25766      3.54689      8.62679         0.016496      0.002596      0.007479
      3.54689      3.54689      5.75120         0.009102      0.002999      0.005210
      3.54689      3.54689      8.62679         0.004163      0.001979     -0.002364
     -0.85538      3.54689      5.75120        -0.004210     -0.002566      0.002135
     -0.85538      3.54689      8.62679        -0.002495     -0.000725      0.016909
     -0.85538      3.54689     11.50239        -0.081992     -0.057260     -0.099732
     -0.85538      3.54689      2.87560        -0.044799     -0.018979     -0.037631
      3.54689      7.94916     11.50239         0.003821      0.003357     -0.002024
     -5.25766      7.94916      8.62679         0.005533      0.004968      0.001033
     -5.25766      7.94916     11.50239         0.005735      0.000086      0.001686
      3.54689      7.94916      8.62679         0.003201     -0.002518     -0.000141
     -0.85538      7.94916      5.75120        -0.004257      0.000558      0.000917
     -0.85538      7.94916      8.62679        -0.005397     -0.004518      0.001929
     -0.85538      7.94916     11.50239        -0.009855     -0.013811      0.004948
     -0.85538      7.94916     14.37799        -0.010947     -0.007672     -0.007799
     -0.01674      4.40227     12.92925         0.389132      0.020064      0.397728
      0.00000      4.40227      4.31340         0.058953      0.030063     -0.082600
      0.00000      4.40227      7.18900         0.010228      0.007307     -0.014742
     -0.00000      4.40227     10.06459         0.059786      0.030089     -0.083383
     -4.40227      4.40227      7.18900        -0.024255      0.000825      0.000257
     -4.40227      4.40227     10.06459        -0.027820      0.003551     -0.017091
      4.40227      4.40227      7.18900        -0.024521      0.000916      0.000404
      4.40227      4.40227     10.06459        -0.005441     -0.006607      0.017187
     -0.00000      0.00000      7.18900         0.016056      0.000828      0.000338
      0.00000      0.00000     10.06459         0.020097     -0.012741      0.007814
      0.00000      0.00000      1.43780         0.016098      0.000863      0.000329
      0.00000      0.00000      4.31340         0.009927      0.009603     -0.007744
      4.40227      0.00000      7.18900        -0.006238     -0.006363      0.001639
     -4.40227      0.00000      4.31340        -0.008200      0.000378      0.000020
     -4.40227      0.00000      7.18900        -0.019677      0.015994     -0.000976
      4.40227      0.00000      4.31340        -0.008229      0.000323     -0.000027
     -6.60341      2.20114      5.75120        -0.013449      0.021837      0.052978
      2.20114      2.20114      2.87560        -0.032066      0.040308     -0.035566
      2.20114      2.20114      5.75120        -0.008296      0.004428     -0.013644
      2.20114      2.20114      8.62679        -0.000390     -0.003474     -0.001934
     -2.20114      2.20114      5.75120        -0.000469      0.003141     -0.001723
     -2.20114      2.20114      8.62679        -0.008132     -0.004520     -0.013868
      6.60341      2.20114      5.75120        -0.051793     -0.060581     -0.005946
     -2.20114      2.20114      2.87560         0.006302     -0.002517      0.023189
      2.20114      6.60341     11.50239         0.005908     -0.002497      0.022978
     -6.60341      6.60341      8.62679        -0.051668     -0.060074     -0.005412
      2.20114      6.60341      5.75120        -0.008174     -0.004480     -0.013892
      2.20114      6.60341      8.62679        -0.000515      0.003176     -0.001743
     -2.20114      6.60341      5.75120        -0.000320     -0.003474     -0.001967
     -2.20114      6.60341      8.62679        -0.008299      0.004520     -0.013675
     -2.20114      6.60341     11.50239        -0.032303      0.041010     -0.035538
      6.60341      6.60341      8.62679        -0.013468      0.021970      0.053024
 -----------------------------------------------------------------------------------
    total drift:                               -0.002089      0.008703     -0.010754
```

## Frequencies at the wave vectors that the supercell holds, in THz

(0.000, 0.500, 0.500): 4.08 4.08 5.32 5.32 9.36 9.36 10.15 10.15 12.98 12.98 16.16 16.16 17.67 17.67 20.16 20.16 25.15 25.15

(0.250, 0.250, −0.250): 4.36 5.68 6.89 7.48 9.31 9.73 9.86 10.22 10.95 12.43 16.22 17.69 18.10 19.22 19.74 21.76 24.07 25.24

(0.000, 0.000, 0.500): 4.85 4.85 6.22 6.22 7.91 7.91 9.85 9.85 13.24 13.24 15.34 15.34 18.26 18.26 20.16 20.16 25.65 25.65

(0.500, 0.500, 0.500): 5.17 5.17 7.89 7.89 9.62 9.62 9.86 9.86 12.88 12.88 17.57 17.57 17.89 17.89 20.06 20.06 24.63 24.63

(0.500, 0.000, 0.500): 5.74 5.74 6.26 6.26 9.94 9.94 10.11 10.11 13.43 13.43 15.92 15.92 19.45 19.45 21.51 21.51 24.03 24.03

(0.500, 0.000, 0.000): 6.06 6.06 7.23 7.23 10.50 10.50 10.82 10.82 12.24 12.24 18.05 18.05 19.46 19.46 21.02 21.02 23.73 23.73

Further known sources of error: the phonons' missing dipole–dipole term.
